# Local structure and the atoms' vibrations: TbPrHf2F14, polymorph S71

The nominal charges in TbPrHf2F14 are Tb +3, Pr +3, Hf +4 and F -1.

Local structure and the atoms' vibrations of polymorph S71: near contacts, from the learned potential's harmonic phonons
| Pair | Contacts in the primitive cell | Mean length (Å) | Static variance (Å²) | Thermal σ² at 20 K (Å²) | At 300 K | Range of lengths (Å) | Range of σ² at 300 K |
| --- | --- | --- | --- | --- | --- | --- | --- |
| F–F | 131 | 2.828 | 0.0472 | 0.0074 | 0.0207 | 2.479 to 3.258 | 0.0075 to 0.0526 |
| Pr–F | 14 | 2.343 | 0.0014 | 0.0030 | 0.0055 | 2.289 to 2.419 | 0.0046 to 0.0074 |
| Tb–F | 14 | 2.241 | 0.0006 | 0.0026 | 0.0044 | 2.210 to 2.288 | 0.0038 to 0.0053 |
| Hf–F | 28 | 2.050 | 0.0006 | 0.0022 | 0.0031 | 2.024 to 2.121 | 0.0027 to 0.0045 |

The atoms' vibrations in S71, where β is the reduced partition function ratio for a nominal isotope one unit heavier than the element's mean mass
| Element | Kinetic energy at 300 K (meV) | Mean force constant (N/m) | 1000 ln β per mass unit at 300 K | At 600 K |
| --- | --- | --- | --- | --- |
| F | 46.53 | 125 | 14.99 | 3.95 |
| Pr | 40.88 | 242 | 0.57 | 0.15 |
| Tb | 40.97 | 284 | 0.53 | 0.14 |
| Hf | 42.10 | 493 | 0.72 | 0.19 |

Limits and warnings
The motion is harmonic, so the peaks are symmetric. These values have no error bar of their own.
No separate long-range electric term is added to the phonons, so the splitting of longitudinal from transverse optical modes is missing at Γ and rough near it.
The F–F shell has no clear end, as the next distance after 3.258 Å is 3.374 Å.
A shell ends at the widest gap in its distances that begins within 1.35 times the shortest. For loose contacts a small change of structure can move that end far, so their counts and means can't be compared between polymorphs. The F–F contacts stop at 3.258 Å, and the next is at 3.374 Å.

Wall time and hardware
The phonons, the pair distributions and the neutron spectra together, in the learned potential, for S71 (36 atoms in the cell): 62 s on one H100 and 20 CPU cores, both shared with up to five other calculations.
